# A search for the first reaction for S3: Ba3Ta4Ga13

Its self-consistent runs, the preliminary ones and those for corrections included. Energies and band edges depend on the cutoff and k-points, and different programs and functionals share no zero
| Program | Functional | Cutoff (eV) | Cell | Å³/atom | k-points | Energy (eV) | Pressure (GPa) | Largest force (eV/Å) |
| --- | --- | --- | --- | --- | --- | --- | --- | --- |
| VASP | r2scan+rvv10 (spin) | 500 | Ba1Ga2 | 28.707 | 15 | −51.00411 |  | 0.0000 |
| VASP | r2scan+rvv10 | 600 | Ba1Ga2 | 28.272 | 15 | −51.02830 | 0.007 | 0.0000 |
| VASP | r2scan+rvv10 | 600 | Ba1Ga2 | 28.272 | 114 | −51.05437 | 0.222 | 0.0000 |
| VASP | r2scan+rvv10 (spin) | 500 | Ba1Ga4 | 22.231 | 12 | −73.85147 |  | 0.1850 |
| VASP | r2scan+rvv10 | 600 | Ba1Ga4 | 22.126 | 12 | −73.86930 | −0.088 | 0.0120 |
| VASP | r2scan+rvv10 | 600 | Ba1Ga4 | 22.126 | 48 | −73.90116 | −0.183 | 0.2568 |
| VASP | r2scan+rvv10 | 600 | Ba1Ga4 | 22.015 | 48 | −73.90841 | 0.014 | 0.0093 |
| VASP | r2scan+rvv10 (spin) | 500 | Ta6Ga4 | 16.496 | 11 | −351.79909 |  | 0.3472 |
| VASP | r2scan+rvv10 | 600 | Ta6Ga4 | 16.284 | 12 | −351.97831 | 0.094 | 0.0262 |
| VASP | r2scan+rvv10 (spin) | 500 | Ta6Ga4 | 16.284 | 27 | −351.90758 |  | 0.0653 |
| VASP | r2scan+rvv10 | 500 | Ta6Ga4 | 16.284 | 27 | −351.90759 |  | 0.0655 |
| VASP | r2scan+rvv10 | 600 | Ta6Ga4 | 16.284 | 42 | −351.94424 | 0.159 | 0.0367 |
| VASP | r2scan+rvv10 (spin) | 500 | Ta6N3 | 13.334 | 13 | −341.03500 |  | 0.0160 |
| VASP | r2scan+rvv10 | 600 | Ta6N3 | 13.200 | 14 | −341.03021 | 0.005 | 0.0240 |
| VASP | r2scan+rvv10 (spin) | 500 | Ta6N3 | 13.200 | 37 | −340.95852 |  | 0.0779 |
| VASP | r2scan+rvv10 | 500 | Ta6N3 | 13.200 | 37 | −340.95852 |  | 0.0782 |
| VASP | r2scan+rvv10 | 600 | Ta6N3 | 13.200 | 65 | −341.01193 | 0.051 | 0.0555 |
| VASP | r2scan+rvv10 (spin) | 500 | Ta10Ga6N1 | 15.657 | 8 | −590.62770 |  | 0.2336 |
| VASP | r2scan+rvv10 | 600 | Ta10Ga6N1 | 15.589 | 10 | −590.61658 | 0.151 | 0.0363 |
| VASP | r2scan+rvv10 (spin) | 500 | Ta10Ga6N1 | 15.589 | 18 | −590.58317 |  | 0.0676 |
| VASP | r2scan+rvv10 | 500 | Ta10Ga6N1 | 15.589 | 18 | −590.58322 |  | 0.0619 |
| VASP | r2scan+rvv10 | 600 | Ta10Ga6N1 | 15.589 | 32 | −590.61610 | 0.122 | 0.0827 |
